# An interface by DFT for Zr: Li20Zr2Ti

Its self-consistent runs, the preliminary ones and those for corrections included. Energies and band edges depend on the cutoff and k-points, and different programs and functionals share no zero
| Program | Functional | Cutoff (eV) | Cell | Å³/atom | k-points | Energy (eV) | Pressure (GPa) | Largest force (eV/Å) |
| --- | --- | --- | --- | --- | --- | --- | --- | --- |
| Our DFT code | r2scan | 500 | Zr2 | 23.361 | 24 | −8390.02366 | 0.738 | 0.0000 |
| Our DFT code | r2scan | 500 | Zr2 | 23.493 | 162 | −8390.04666 | 0.014 | 0.0000 |
| Our DFT code | r2scan | 500 | Zr2 | 23.501 | 308 | −8390.04662 | 0.001 | 0.0000 |
| Our DFT code | r2scan | 500 | Li1 | 20.532 | 29 | −205.11990 | 0.369 | 0.0000 |
| Our DFT code | r2scan | 500 | Li1 | 21.052 | 165 | −205.13232 | −0.018 | 0.0000 |
| Our DFT code | r2scan | 500 | Li1 | 21.027 | 165 | −205.13233 | −0.002 | 0.0000 |
| Our DFT code | r2scan | 500 | Li1 | 21.016 | 328 | −205.13403 | −0.000 | 0.0000 |
| Our DFT code | r2scan | 500 | Zr8 | 50.939 | 28 | −33556.37321 | −0.947 | 0.0111 |
| Our DFT code | r2scan | 500 | Zr8 | 50.939 | 54 | −33556.37920 | −0.957 | 0.0123 |
| Our DFT code | r2scan | 500 | Zr2 | 23.501 | 1230 | −8390.04580 | 0.006 | 0.0003 |
| Our DFT code | r2scan | 500 | Li5 | 40.850 | 43 | −1025.11960 | 0.132 | 0.0048 |
| Our DFT code | r2scan | 500 | Li5 | 40.850 | 91 | −1025.13138 | 0.128 | 0.0183 |
| Our DFT code | r2scan | 500 | Li1 | 21.016 | 2314 | −205.13386 | −0.000 | 0.0000 |
| Our DFT code | r2scan | 500 | Li5 | 39.957 | 43 | −1025.12676 | 0.131 | 0.0091 |
| Our DFT code | r2scan | 500 | Zr8Li10 | 34.609 | 20 | −35608.50940 | −0.589 | 0.0361 |
| Our DFT code | r2scan | 500 | Zr8Li10 | 34.609 | 40 | −35608.52185 | −0.589 | 0.0262 |
| Our DFT code | r2scan | 500 | Zr8 | 77.871 | 40 | −33556.38397 | −0.628 | 0.0071 |
| Our DFT code | r2scan | 500 | Li10 | 62.297 | 40 | −2050.25110 | 0.086 | 0.0147 |
| Our DFT code | r2scan | 500 | Li10 | 62.297 | 20 | −2050.27305 | −0.131 | 0.0060 |
| Our DFT code | r2scan | 500 | Li10 | 62.297 | 20 | −2050.21870 | 0.092 | 0.0206 |
| Our DFT code | r2scan | 500 | Li10 | 62.297 | 40 | −2050.29752 | −0.136 | 0.0103 |
